# Local structure and the atoms' vibrations: Fr3Pd5, polymorph S128

Fr3Pd5 is treated as an alloy, with no charges.

Local structure and the atoms' vibrations of polymorph S128: near contacts, from PET-MAD's harmonic phonons
| Pair | Contacts in the primitive cell | Mean length (Å) | Static variance (Å²) | Thermal σ² at 20 K (Å²) | At 300 K | Range of lengths (Å) | Range of σ² at 300 K |
| --- | --- | --- | --- | --- | --- | --- | --- |
| Pd–Pd | 30 | 2.677 | 0.0016 | 0.0019 | 0.0057 | 2.630 to 2.749 | 0.0045 to 0.0075 |
| Fr–Pd | 42 | 3.694 | 0.0617 | 0.0033 | 0.0228 | 3.255 to 4.196 | 0.0115 to 0.0359 |

The atoms' vibrations in S128, where β is the reduced partition function ratio for a nominal isotope one unit heavier than the element's mean mass
| Element | Kinetic energy at 300 K (meV) | Mean force constant (N/m) | 1000 ln β per mass unit at 300 K | At 600 K |
| --- | --- | --- | --- | --- |
| Pd | 40.22 | 123 | 0.52 | 0.13 |
| Fr | 39.01 | 41 | 0.04 | 0.01 |

Limits and warnings
The motion is harmonic, so the peaks are symmetric. These values have no error bar of their own. In a shaken cell the potential's harmonic forces are 1.09 times r²SCAN+rVV10's, and σ² goes as the inverse square root of that ratio when cold and as its inverse when hot.
For these phonons DFT's structure of S128 was relaxed afresh in PET-MAD, which changed it by 6.3% in volume and up to 0.42 Å in an atom's place. The phonons are those of the result, which can differ from the search's structure too.
For Fr in S128 52% of the rms force isn't harmonic at 300 K, so that element's motion is rough from there.
No neutron scattering length is tabulated for Fr in pymatgen, so no G(r) is given for neutrons.

Potential
The potential here is PET-MAD (pet-mad-s v1.6.0), an open one that learned r²SCAN and covers these elements. It has no spin–orbit coupling, and no bar covers that. Fr is given a mass of 223.02, and the heat and damage of radioactive decay are left out.

Wall time and hardware
The phonons and the pair distributions, in PET-MAD, for S128 (16 atoms in the cell): 163 s on 60 CPU cores, of which the potential used 32.
